# Tests for magnetic moments: Ta3Al5Te12N2

The nominal charges in Ta3Al5Te12N2 are Ta +5, Al +3, Te -2 and N -3.

Our DFT code, spin-polarised r²SCAN, polymorph S16, seeded moments: parallel (some lines and columns)
Crystal: 44 atoms, lattice volume = 1333.039 Å³
Starting moments: Σ|m| = 44 μB on 44 of 44 sites
SCF iter   1: F=-234093.664777 eV  dr2=4.52e2  M=8.401 μB ∫|m|=8.769 μB
SCF iter   2: F=-234449.233482 eV  dr2=7.25e1  M=4.885 μB ∫|m|=5.654 μB
SCF iter  12: F=-234508.936336 eV  dr2=5.26e-5  M=0.000 μB ∫|m|=0.045 μB
SCF iter  22: F=-234508.936394 eV  dr2=1.50e-10  M=-0.000 μB ∫|m|=0.000 μB
SCF converged after 22 iterations
Magnetization: -0.0000 μB (256.0000 up, 256.0000 down)
Absolute magnetization: 0.0002 μB (∫|ρ↑−ρ↓|, with the PAW one-centre terms)
E sigma→0 (E₀):  -234508.936394 eV

Our DFT code, spin-polarised r²SCAN, polymorph S16, seeded moments: opposed 1 (some lines and columns)
Crystal: 44 atoms, lattice volume = 1333.039 Å³
Starting moments: Σ|m| = 44 μB on 44 of 44 sites
SCF iter   1: F=-234102.201083 eV  dr2=4.44e2  M=1.034 μB ∫|m|=9.321 μB
SCF iter   2: F=-234429.773286 eV  dr2=9.49e1  M=1.770 μB ∫|m|=7.061 μB
SCF iter  13: F=-234508.936281 eV  dr2=8.77e-5  M=0.000 μB ∫|m|=0.067 μB
SCF iter  24: F=-234508.936394 eV  dr2=9.21e-11  M=0.000 μB ∫|m|=0.000 μB
SCF converged after 24 iterations
Magnetization: 0.0000 μB (256.0000 up, 256.0000 down)
Absolute magnetization: 0.0002 μB (∫|ρ↑−ρ↓|, with the PAW one-centre terms)
E sigma→0 (E₀):  -234508.936394 eV

Our DFT code, spin-polarised r²SCAN, polymorph S16, seeded moments: opposed 2 (some lines and columns)
Crystal: 44 atoms, lattice volume = 1333.039 Å³
Starting moments: Σ|m| = 44 μB on 44 of 44 sites
SCF iter   1: F=-234097.067152 eV  dr2=4.49e2  M=-0.896 μB ∫|m|=9.157 μB
SCF iter   2: F=-234447.000081 eV  dr2=7.47e1  M=-0.329 μB ∫|m|=6.850 μB
SCF iter  14: F=-234508.935492 eV  dr2=6.23e-4  M=0.000 μB ∫|m|=0.184 μB
SCF iter  26: F=-234508.936394 eV  dr2=1.74e-10  M=0.000 μB ∫|m|=0.000 μB
SCF converged after 26 iterations
Magnetization: 0.0000 μB (256.0000 up, 256.0000 down)
Absolute magnetization: 0.0003 μB (∫|ρ↑−ρ↓|, with the PAW one-centre terms)
E sigma→0 (E₀):  -234508.936394 eV

Our DFT code, spin-polarised r²SCAN, polymorph S10, seeded moments: parallel (some lines and columns)
Crystal: 44 atoms, lattice volume = 1314.779 Å³
Starting moments: Σ|m| = 44 μB on 44 of 44 sites
SCF iter   1: F=-234116.699595 eV  dr2=4.28e2  M=8.672 μB ∫|m|=9.030 μB
SCF iter   2: F=-234481.445588 eV  dr2=3.76e1  M=2.182 μB ∫|m|=3.654 μB
SCF iter  17: F=-234508.816318 eV  dr2=7.41e-7  M=0.001 μB ∫|m|=0.300 μB
SCF iter  33: F=-234508.815974 eV  dr2=1.37e-9  M=-0.000 μB ∫|m|=0.000 μB
SCF converged after 33 iterations
Magnetization: -0.0000 μB (256.0000 up, 256.0000 down)
Absolute magnetization: 0.0002 μB (∫|ρ↑−ρ↓|, with the PAW one-centre terms)
E sigma→0 (E₀):  -234508.815896 eV

Our DFT code, spin-polarised r²SCAN, polymorph S10, seeded moments: opposed 1 (some lines and columns)
Crystal: 44 atoms, lattice volume = 1314.779 Å³
Starting moments: Σ|m| = 44 μB on 44 of 44 sites
SCF iter   1: F=-234138.613308 eV  dr2=4.05e2  M=-0.056 μB ∫|m|=8.793 μB
SCF iter   2: F=-234439.935331 eV  dr2=8.26e1  M=-0.096 μB ∫|m|=6.962 μB
SCF iter  11: F=-234508.803613 eV  dr2=1.60e-2  M=0.001 μB ∫|m|=0.935 μB
SCF iter  20: F=-234508.816828 eV  dr2=1.71e-7  M=0.001 μB ∫|m|=0.634 μB
SCF converged after 20 iterations
Magnetization: 0.0010 μB (256.0005 up, 255.9995 down)
Absolute magnetization: 0.6387 μB (∫|ρ↑−ρ↓|, with the PAW one-centre terms)
E sigma→0 (E₀):  -234508.816752 eV

Our DFT code, spin-polarised r²SCAN, polymorph S10, seeded moments: opposed 2 (some lines and columns)
Crystal: 44 atoms, lattice volume = 1314.779 Å³
Starting moments: Σ|m| = 44 μB on 44 of 44 sites
SCF iter   1: F=-234138.152685 eV  dr2=4.06e2  M=0.408 μB ∫|m|=9.193 μB
SCF iter   2: F=-234442.865879 eV  dr2=7.91e1  M=-0.292 μB ∫|m|=6.510 μB
SCF iter  16: F=-234508.816103 eV  dr2=2.36e-5  M=0.001 μB ∫|m|=0.187 μB
SCF iter  31: F=-234508.815974 eV  dr2=3.29e-10  M=0.000 μB ∫|m|=0.000 μB
SCF converged after 31 iterations
Magnetization: 0.0000 μB (256.0000 up, 256.0000 down)
Absolute magnetization: 0.0002 μB (∫|ρ↑−ρ↓|, with the PAW one-centre terms)
E sigma→0 (E₀):  -234508.815896 eV

Our DFT code, spin-polarised r²SCAN, polymorph S11, seeded moments: parallel (some lines and columns)
Crystal: 44 atoms, lattice volume = 1349.062 Å³
Starting moments: Σ|m| = 44 μB on 44 of 44 sites
SCF iter   1: F=-234059.943640 eV  dr2=4.87e2  M=7.105 μB ∫|m|=7.623 μB
SCF iter   2: F=-234450.038090 eV  dr2=7.15e1  M=2.872 μB ∫|m|=4.030 μB
SCF iter  13: F=-234508.997092 eV  dr2=3.22e-5  M=-0.000 μB ∫|m|=0.075 μB
SCF iter  25: F=-234508.997177 eV  dr2=4.56e-10  M=-0.000 μB ∫|m|=0.000 μB
SCF converged after 25 iterations
Magnetization: -0.0000 μB (256.0000 up, 256.0000 down)
Absolute magnetization: 0.0002 μB (∫|ρ↑−ρ↓|, with the PAW one-centre terms)
E sigma→0 (E₀):  -234508.997161 eV

Our DFT code, spin-polarised r²SCAN, polymorph S11, seeded moments: opposed 1 (some lines and columns)
Crystal: 44 atoms, lattice volume = 1349.062 Å³
Starting moments: Σ|m| = 44 μB on 44 of 44 sites
SCF iter   1: F=-234074.984079 eV  dr2=4.72e2  M=-0.605 μB ∫|m|=8.614 μB
SCF iter   2: F=-234442.842617 eV  dr2=7.92e1  M=-0.270 μB ∫|m|=6.410 μB
SCF iter  14: F=-234508.996890 eV  dr2=1.94e-4  M=-0.000 μB ∫|m|=0.134 μB
SCF iter  27: F=-234508.997177 eV  dr2=3.51e-10  M=0.000 μB ∫|m|=0.000 μB
SCF converged after 27 iterations
Magnetization: 0.0000 μB (256.0000 up, 256.0000 down)
Absolute magnetization: 0.0003 μB (∫|ρ↑−ρ↓|, with the PAW one-centre terms)
E sigma→0 (E₀):  -234508.997161 eV

Our DFT code, spin-polarised r²SCAN, polymorph S11, seeded moments: opposed 2 (some lines and columns)
Crystal: 44 atoms, lattice volume = 1349.062 Å³
Starting moments: Σ|m| = 44 μB on 44 of 44 sites
SCF iter   1: F=-234064.455219 eV  dr2=4.83e2  M=0.157 μB ∫|m|=8.680 μB
SCF iter   2: F=-234441.419983 eV  dr2=8.08e1  M=-0.638 μB ∫|m|=6.500 μB
SCF iter  14: F=-234508.996871 eV  dr2=7.56e-6  M=-0.000 μB ∫|m|=0.144 μB
SCF iter  27: F=-234508.997177 eV  dr2=1.17e-10  M=-0.000 μB ∫|m|=0.000 μB
SCF converged after 27 iterations
Magnetization: -0.0000 μB (256.0000 up, 256.0000 down)
Absolute magnetization: 0.0004 μB (∫|ρ↑−ρ↓|, with the PAW one-centre terms)
E sigma→0 (E₀):  -234508.997161 eV

Our DFT code, spin-polarised r²SCAN, polymorph S13, seeded moments: parallel (some lines and columns)
Crystal: 44 atoms, lattice volume = 1331.243 Å³
Starting moments: Σ|m| = 44 μB on 44 of 44 sites
SCF iter   1: F=-234207.011138 eV  dr2=3.35e2  M=6.564 μB ∫|m|=7.110 μB
SCF iter   2: F=-234460.545106 eV  dr2=6.02e1  M=3.415 μB ∫|m|=4.460 μB
SCF iter  12: F=-234508.875119 eV  dr2=2.08e-3  M=-0.001 μB ∫|m|=0.032 μB
SCF iter  23: F=-234508.875399 eV  dr2=1.29e-9  M=0.000 μB ∫|m|=0.000 μB
SCF converged after 23 iterations
Magnetization: 0.0000 μB (256.0000 up, 256.0000 down)
Absolute magnetization: 0.0002 μB (∫|ρ↑−ρ↓|, with the PAW one-centre terms)
E sigma→0 (E₀):  -234508.875142 eV

Our DFT code, spin-polarised r²SCAN, polymorph S13, seeded moments: opposed 1 (some lines and columns)
Crystal: 44 atoms, lattice volume = 1331.243 Å³
Starting moments: Σ|m| = 44 μB on 44 of 44 sites
SCF iter   1: F=-234237.127597 eV  dr2=3.04e2  M=0.919 μB ∫|m|=8.806 μB
SCF iter   2: F=-234475.969281 eV  dr2=4.39e1  M=-0.424 μB ∫|m|=6.490 μB
SCF iter  14: F=-234508.875331 eV  dr2=9.97e-5  M=-0.000 μB ∫|m|=0.044 μB
SCF iter  26: F=-234508.875399 eV  dr2=6.20e-11  M=0.000 μB ∫|m|=0.000 μB
SCF converged after 26 iterations
Magnetization: 0.0000 μB (256.0000 up, 256.0000 down)
Absolute magnetization: 0.0004 μB (∫|ρ↑−ρ↓|, with the PAW one-centre terms)
E sigma→0 (E₀):  -234508.875142 eV

Our DFT code, spin-polarised r²SCAN, polymorph S13, seeded moments: opposed 2 (some lines and columns)
Crystal: 44 atoms, lattice volume = 1331.243 Å³
Starting moments: Σ|m| = 44 μB on 44 of 44 sites
SCF iter   1: F=-234227.917098 eV  dr2=3.14e2  M=0.284 μB ∫|m|=7.512 μB
SCF iter   2: F=-234465.163350 eV  dr2=5.57e1  M=0.380 μB ∫|m|=6.177 μB
SCF iter  12: F=-234508.875076 eV  dr2=8.73e-4  M=-0.000 μB ∫|m|=0.127 μB
SCF iter  22: F=-234508.875399 eV  dr2=2.09e-9  M=-0.000 μB ∫|m|=0.000 μB
SCF converged after 22 iterations
Magnetization: -0.0000 μB (256.0000 up, 256.0000 down)
Absolute magnetization: 0.0004 μB (∫|ρ↑−ρ↓|, with the PAW one-centre terms)
E sigma→0 (E₀):  -234508.875142 eV

Our DFT code, spin-polarised r²SCAN, polymorph S24, seeded moments: parallel (some lines and columns)
Crystal: 44 atoms, lattice volume = 1350.071 Å³
Starting moments: Σ|m| = 44 μB on 44 of 44 sites
SCF iter   1: F=-234046.691255 eV  dr2=5.01e2  M=7.134 μB ∫|m|=7.633 μB
SCF iter   2: F=-234455.534496 eV  dr2=6.53e1  M=3.310 μB ∫|m|=4.382 μB
SCF iter  14: F=-234508.929304 eV  dr2=1.21e-4  M=-0.000 μB ∫|m|=0.065 μB
SCF iter  27: F=-234508.929386 eV  dr2=3.39e-10  M=0.000 μB ∫|m|=0.000 μB
SCF converged after 27 iterations
Magnetization: 0.0000 μB (256.0000 up, 256.0000 down)
Absolute magnetization: 0.0003 μB (∫|ρ↑−ρ↓|, with the PAW one-centre terms)
E sigma→0 (E₀):  -234508.929344 eV

Our DFT code, spin-polarised r²SCAN, polymorph S24, seeded moments: opposed 1 (some lines and columns)
Crystal: 44 atoms, lattice volume = 1350.071 Å³
Starting moments: Σ|m| = 44 μB on 44 of 44 sites
SCF iter   1: F=-234070.757879 eV  dr2=4.76e2  M=-0.508 μB ∫|m|=9.026 μB
SCF iter   2: F=-234456.400106 eV  dr2=6.44e1  M=-0.018 μB ∫|m|=6.637 μB
SCF iter  14: F=-234508.929211 eV  dr2=7.46e-5  M=0.000 μB ∫|m|=0.113 μB
SCF iter  26: F=-234508.929386 eV  dr2=9.06e-10  M=0.000 μB ∫|m|=0.000 μB
SCF converged after 26 iterations
Magnetization: 0.0000 μB (256.0000 up, 256.0000 down)
Absolute magnetization: 0.0002 μB (∫|ρ↑−ρ↓|, with the PAW one-centre terms)
E sigma→0 (E₀):  -234508.929344 eV

Our DFT code, spin-polarised r²SCAN, polymorph S24, seeded moments: opposed 2 (some lines and columns)
Crystal: 44 atoms, lattice volume = 1350.071 Å³
Starting moments: Σ|m| = 44 μB on 44 of 44 sites
SCF iter   1: F=-234058.596962 eV  dr2=4.89e2  M=-0.597 μB ∫|m|=8.975 μB
SCF iter   2: F=-234434.783548 eV  dr2=8.76e1  M=-0.753 μB ∫|m|=6.566 μB
SCF iter  15: F=-234508.929282 eV  dr2=1.57e-5  M=0.000 μB ∫|m|=0.088 μB
SCF iter  28: F=-234508.929386 eV  dr2=1.13e-10  M=0.000 μB ∫|m|=0.000 μB
SCF converged after 28 iterations
Magnetization: 0.0000 μB (256.0000 up, 256.0000 down)
Absolute magnetization: 0.0004 μB (∫|ρ↑−ρ↓|, with the PAW one-centre terms)
E sigma→0 (E₀):  -234508.929344 eV

Our DFT code, spin-polarised r²SCAN, polymorph S3, seeded moments: parallel (some lines and columns)
Crystal: 44 atoms, lattice volume = 1316.774 Å³
Starting moments: Σ|m| = 44 μB on 44 of 44 sites
SCF iter   1: F=-234162.325887 eV  dr2=3.81e2  M=7.526 μB ∫|m|=7.976 μB
SCF iter   2: F=-234469.140162 eV  dr2=5.14e1  M=2.000 μB ∫|m|=3.562 μB
SCF iter  13: F=-234509.027735 eV  dr2=2.18e-4  M=0.003 μB ∫|m|=0.050 μB
SCF iter  24: F=-234509.027852 eV  dr2=2.42e-10  M=0.000 μB ∫|m|=0.000 μB
SCF converged after 24 iterations
Magnetization: 0.0000 μB (256.0000 up, 256.0000 down)
Absolute magnetization: 0.0005 μB (∫|ρ↑−ρ↓|, with the PAW one-centre terms)
E sigma→0 (E₀):  -234509.026237 eV

Our DFT code, spin-polarised r²SCAN, polymorph S3, seeded moments: opposed 1 (some lines and columns)
Crystal: 44 atoms, lattice volume = 1316.774 Å³
Starting moments: Σ|m| = 44 μB on 44 of 44 sites
SCF iter   1: F=-234191.018778 eV  dr2=3.52e2  M=-0.257 μB ∫|m|=8.793 μB
SCF iter   2: F=-234459.307946 eV  dr2=6.22e1  M=0.372 μB ∫|m|=6.438 μB
SCF iter  13: F=-234509.026871 eV  dr2=7.87e-4  M=-0.004 μB ∫|m|=0.080 μB
SCF iter  25: F=-234509.027852 eV  dr2=1.12e-10  M=-0.000 μB ∫|m|=0.000 μB
SCF converged after 25 iterations
Magnetization: -0.0000 μB (256.0000 up, 256.0000 down)
Absolute magnetization: 0.0004 μB (∫|ρ↑−ρ↓|, with the PAW one-centre terms)
E sigma→0 (E₀):  -234509.026238 eV

Our DFT code, spin-polarised r²SCAN, polymorph S3, seeded moments: opposed 2 (some lines and columns)
Crystal: 44 atoms, lattice volume = 1316.774 Å³
Starting moments: Σ|m| = 44 μB on 44 of 44 sites
SCF iter   1: F=-234186.713697 eV  dr2=3.56e2  M=0.398 μB ∫|m|=8.847 μB
SCF iter   2: F=-234462.784326 eV  dr2=5.86e1  M=0.039 μB ∫|m|=5.981 μB
SCF iter  12: F=-234509.027132 eV  dr2=1.86e-4  M=0.002 μB ∫|m|=0.236 μB
SCF iter  22: F=-234509.027852 eV  dr2=2.53e-9  M=-0.000 μB ∫|m|=0.001 μB
SCF converged after 22 iterations
Magnetization: -0.0001 μB (256.0000 up, 256.0000 down)
Absolute magnetization: 0.0005 μB (∫|ρ↑−ρ↓|, with the PAW one-centre terms)
E sigma→0 (E₀):  -234509.026237 eV

Our DFT code, spin-polarised r²SCAN, polymorph S5, seeded moments: parallel (some lines and columns)
Crystal: 44 atoms, lattice volume = 1314.799 Å³
Starting moments: Σ|m| = 44 μB on 44 of 44 sites
SCF iter   1: F=-234060.498051 eV  dr2=4.87e2  M=7.428 μB ∫|m|=7.836 μB
SCF iter   2: F=-234451.326877 eV  dr2=6.99e1  M=4.291 μB ∫|m|=5.077 μB
SCF iter  14: F=-234508.856356 eV  dr2=1.05e-4  M=-0.000 μB ∫|m|=0.041 μB
SCF iter  26: F=-234508.856404 eV  dr2=1.13e-9  M=-0.000 μB ∫|m|=0.000 μB
SCF converged after 26 iterations
Magnetization: -0.0000 μB (256.0000 up, 256.0000 down)
Absolute magnetization: 0.0003 μB (∫|ρ↑−ρ↓|, with the PAW one-centre terms)
E sigma→0 (E₀):  -234508.856362 eV

Our DFT code, spin-polarised r²SCAN, polymorph S5, seeded moments: opposed 1 (some lines and columns)
Crystal: 44 atoms, lattice volume = 1314.799 Å³
Starting moments: Σ|m| = 44 μB on 44 of 44 sites
SCF iter   1: F=-234091.545640 eV  dr2=4.55e2  M=1.054 μB ∫|m|=9.189 μB
SCF iter   2: F=-234454.356920 eV  dr2=6.65e1  M=0.241 μB ∫|m|=6.922 μB
SCF iter  12: F=-234508.854742 eV  dr2=9.32e-4  M=-0.000 μB ∫|m|=0.188 μB
SCF iter  23: F=-234508.856404 eV  dr2=2.80e-10  M=0.000 μB ∫|m|=0.001 μB
SCF converged after 23 iterations
Magnetization: 0.0000 μB (256.0000 up, 256.0000 down)
Absolute magnetization: 0.0005 μB (∫|ρ↑−ρ↓|, with the PAW one-centre terms)
E sigma→0 (E₀):  -234508.856362 eV

Our DFT code, spin-polarised r²SCAN, polymorph S5, seeded moments: opposed 2 (some lines and columns)
Crystal: 44 atoms, lattice volume = 1314.799 Å³
Starting moments: Σ|m| = 44 μB on 44 of 44 sites
SCF iter   1: F=-234091.958165 eV  dr2=4.55e2  M=-1.492 μB ∫|m|=8.827 μB
SCF iter   2: F=-234459.446405 eV  dr2=6.11e1  M=-1.391 μB ∫|m|=6.439 μB
SCF iter  14: F=-234508.856357 eV  dr2=5.29e-5  M=0.000 μB ∫|m|=0.050 μB
SCF iter  26: F=-234508.856404 eV  dr2=2.06e-10  M=0.000 μB ∫|m|=0.000 μB
SCF converged after 26 iterations
Magnetization: 0.0000 μB (256.0000 up, 256.0000 down)
Absolute magnetization: 0.0003 μB (∫|ρ↑−ρ↓|, with the PAW one-centre terms)
E sigma→0 (E₀):  -234508.856362 eV

Our DFT code, spin-polarised r²SCAN, polymorph S6, seeded moments: parallel (some lines and columns)
Crystal: 44 atoms, lattice volume = 1305.537 Å³
Starting moments: Σ|m| = 44 μB on 44 of 44 sites
SCF iter   1: F=-234128.017388 eV  dr2=4.14e2  M=7.136 μB ∫|m|=7.744 μB
SCF iter   2: F=-234477.360120 eV  dr2=4.09e1  M=3.608 μB ∫|m|=4.627 μB
SCF iter  14: F=-234508.540131 eV  dr2=3.79e-5  M=0.067 μB ∫|m|=0.306 μB
SCF iter  26: F=-234508.540819 eV  dr2=1.67e-8  M=0.066 μB ∫|m|=0.672 μB
SCF converged after 26 iterations
Magnetization: 0.0659 μB (256.0329 up, 255.9671 down)
Absolute magnetization: 0.6786 μB (∫|ρ↑−ρ↓|, with the PAW one-centre terms)
E sigma→0 (E₀):  -234508.536786 eV

Our DFT code, spin-polarised r²SCAN, polymorph S6, seeded moments: opposed 1 (some lines and columns)
Crystal: 44 atoms, lattice volume = 1305.537 Å³
Starting moments: Σ|m| = 44 μB on 44 of 44 sites
SCF iter   1: F=-234157.112538 eV  dr2=3.84e2  M=0.041 μB ∫|m|=8.813 μB
SCF iter   2: F=-234458.591671 eV  dr2=6.03e1  M=-0.309 μB ∫|m|=6.804 μB
SCF iter  16: F=-234508.539908 eV  dr2=4.70e-5  M=0.044 μB ∫|m|=0.212 μB
SCF iter  31: F=-234508.539720 eV  dr2=1.16e-8  M=0.000 μB ∫|m|=0.001 μB
SCF converged after 31 iterations
Magnetization: 0.0002 μB (256.0001 up, 255.9999 down)
Absolute magnetization: 0.0010 μB (∫|ρ↑−ρ↓|, with the PAW one-centre terms)
E sigma→0 (E₀):  -234508.534698 eV

Our DFT code, spin-polarised r²SCAN, polymorph S6, seeded moments: opposed 2 (some lines and columns)
Crystal: 44 atoms, lattice volume = 1305.537 Å³
Starting moments: Σ|m| = 44 μB on 44 of 44 sites
SCF iter   1: F=-234169.534845 eV  dr2=3.71e2  M=-1.258 μB ∫|m|=9.089 μB
SCF iter   2: F=-234434.010668 eV  dr2=8.69e1  M=-0.270 μB ∫|m|=6.331 μB
SCF iter  17: F=-234508.540133 eV  dr2=6.01e-6  M=-0.054 μB ∫|m|=0.299 μB
SCF iter  33: F=-234508.539720 eV  dr2=3.85e-10  M=-0.000 μB ∫|m|=0.001 μB
SCF converged after 33 iterations
Magnetization: -0.0004 μB (255.9998 up, 256.0002 down)
Absolute magnetization: 0.0008 μB (∫|ρ↑−ρ↓|, with the PAW one-centre terms)
E sigma→0 (E₀):  -234508.534698 eV

Fixed total moments in r²SCAN, polymorph S6. The parallel start kept small moments, so its end isn't the state with M = 0
M (μB a cell)  E (eV)         above that end (meV a cell)
1.1            -234508.48724  49.55
2.2            -234508.21581  320.98
4.4            -234507.41952  1117.26
8.8            -234504.66008  3876.71
17.6           -234496.66428  11872.51

Our DFT code, spin-polarised r²SCAN, polymorph S7, seeded moments: parallel (some lines and columns)
Crystal: 44 atoms, lattice volume = 1329.672 Å³
Starting moments: Σ|m| = 44 μB on 44 of 44 sites
SCF iter   1: F=-234137.606726 eV  dr2=4.06e2  M=7.073 μB ∫|m|=7.558 μB
SCF iter   2: F=-234475.980099 eV  dr2=4.36e1  M=2.482 μB ∫|m|=3.828 μB
SCF iter  11: F=-234508.963796 eV  dr2=9.17e-4  M=0.000 μB ∫|m|=0.175 μB
SCF iter  21: F=-234508.965178 eV  dr2=2.63e-10  M=0.000 μB ∫|m|=0.000 μB
SCF converged after 21 iterations
Magnetization: 0.0000 μB (256.0000 up, 256.0000 down)
Absolute magnetization: 0.0003 μB (∫|ρ↑−ρ↓|, with the PAW one-centre terms)
E sigma→0 (E₀):  -234508.965169 eV

Our DFT code, spin-polarised r²SCAN, polymorph S7, seeded moments: opposed 1 (some lines and columns)
Crystal: 44 atoms, lattice volume = 1329.672 Å³
Starting moments: Σ|m| = 44 μB on 44 of 44 sites
SCF iter   1: F=-234164.691145 eV  dr2=3.78e2  M=-0.427 μB ∫|m|=8.864 μB
SCF iter   2: F=-234462.279506 eV  dr2=5.83e1  M=0.903 μB ∫|m|=6.663 μB
SCF iter  13: F=-234508.964965 eV  dr2=4.38e-4  M=0.000 μB ∫|m|=0.079 μB
SCF iter  25: F=-234508.965178 eV  dr2=2.29e-10  M=0.000 μB ∫|m|=0.000 μB
SCF converged after 25 iterations
Magnetization: 0.0000 μB (256.0000 up, 256.0000 down)
Absolute magnetization: 0.0002 μB (∫|ρ↑−ρ↓|, with the PAW one-centre terms)
E sigma→0 (E₀):  -234508.965169 eV

Our DFT code, spin-polarised r²SCAN, polymorph S7, seeded moments: opposed 2 (some lines and columns)
Crystal: 44 atoms, lattice volume = 1329.672 Å³
Starting moments: Σ|m| = 44 μB on 44 of 44 sites
SCF iter   1: F=-234161.262892 eV  dr2=3.82e2  M=-0.679 μB ∫|m|=8.423 μB
SCF iter   2: F=-234445.116891 eV  dr2=7.67e1  M=-1.135 μB ∫|m|=6.856 μB
SCF iter  13: F=-234508.964422 eV  dr2=5.43e-4  M=0.000 μB ∫|m|=0.053 μB
SCF iter  25: F=-234508.965178 eV  dr2=2.78e-10  M=-0.000 μB ∫|m|=0.000 μB
SCF converged after 25 iterations
Magnetization: -0.0000 μB (256.0000 up, 256.0000 down)
Absolute magnetization: 0.0002 μB (∫|ρ↑−ρ↓|, with the PAW one-centre terms)
E sigma→0 (E₀):  -234508.965169 eV

Our DFT code, spin-polarised r²SCAN, polymorph S8, seeded moments: parallel (some lines and columns)
Crystal: 44 atoms, lattice volume = 1332.161 Å³
Starting moments: Σ|m| = 44 μB on 44 of 44 sites
SCF iter   1: F=-234150.782115 eV  dr2=3.92e2  M=7.515 μB ∫|m|=7.983 μB
SCF iter   2: F=-234479.292041 eV  dr2=4.03e1  M=1.939 μB ∫|m|=3.552 μB
SCF iter  12: F=-234508.978324 eV  dr2=1.09e-3  M=0.053 μB ∫|m|=0.172 μB
SCF iter  22: F=-234508.979428 eV  dr2=1.27e-9  M=-0.000 μB ∫|m|=0.000 μB
SCF converged after 22 iterations
Magnetization: -0.0002 μB (255.9999 up, 256.0001 down)
Absolute magnetization: 0.0003 μB (∫|ρ↑−ρ↓|, with the PAW one-centre terms)
E sigma→0 (E₀):  -234508.977130 eV

Our DFT code, spin-polarised r²SCAN, polymorph S8, seeded moments: opposed 1 (some lines and columns)
Crystal: 44 atoms, lattice volume = 1332.161 Å³
Starting moments: Σ|m| = 44 μB on 44 of 44 sites
SCF iter   1: F=-234175.531511 eV  dr2=3.67e2  M=-0.424 μB ∫|m|=8.729 μB
SCF iter   2: F=-234444.556183 eV  dr2=7.83e1  M=0.641 μB ∫|m|=6.548 μB
SCF iter  13: F=-234508.973210 eV  dr2=6.85e-3  M=-0.010 μB ∫|m|=0.347 μB
SCF iter  25: F=-234508.979428 eV  dr2=1.38e-9  M=-0.000 μB ∫|m|=0.000 μB
SCF converged after 25 iterations
Magnetization: -0.0001 μB (255.9999 up, 256.0001 down)
Absolute magnetization: 0.0003 μB (∫|ρ↑−ρ↓|, with the PAW one-centre terms)
E sigma→0 (E₀):  -234508.977130 eV

Our DFT code, spin-polarised r²SCAN, polymorph S8, seeded moments: opposed 2 (some lines and columns)
Crystal: 44 atoms, lattice volume = 1332.161 Å³
Starting moments: Σ|m| = 44 μB on 44 of 44 sites
SCF iter   1: F=-234171.298922 eV  dr2=3.71e2  M=-1.758 μB ∫|m|=8.995 μB
SCF iter   2: F=-234450.060250 eV  dr2=7.26e1  M=-0.217 μB ∫|m|=5.751 μB
SCF iter  12: F=-234508.977894 eV  dr2=2.21e-3  M=0.001 μB ∫|m|=0.224 μB
SCF iter  23: F=-234508.979428 eV  dr2=1.46e-9  M=-0.000 μB ∫|m|=0.000 μB
SCF converged after 23 iterations
Magnetization: -0.0003 μB (255.9999 up, 256.0001 down)
Absolute magnetization: 0.0004 μB (∫|ρ↑−ρ↓|, with the PAW one-centre terms)
E sigma→0 (E₀):  -234508.977130 eV

Our DFT code, spin-polarised r²SCAN, polymorph S9, seeded moments: parallel (some lines and columns)
Crystal: 44 atoms, lattice volume = 1358.347 Å³
Starting moments: Σ|m| = 44 μB on 44 of 44 sites
SCF iter   1: F=-234030.008590 eV  dr2=5.17e2  M=6.801 μB ∫|m|=7.326 μB
SCF iter   2: F=-234442.594274 eV  dr2=7.93e1  M=3.826 μB ∫|m|=4.681 μB
SCF iter  14: F=-234509.060828 eV  dr2=1.39e-4  M=-0.000 μB ∫|m|=0.056 μB
SCF iter  27: F=-234509.060904 eV  dr2=4.50e-10  M=-0.000 μB ∫|m|=0.000 μB
SCF converged after 27 iterations
Magnetization: -0.0000 μB (256.0000 up, 256.0000 down)
Absolute magnetization: 0.0003 μB (∫|ρ↑−ρ↓|, with the PAW one-centre terms)
E sigma→0 (E₀):  -234509.060851 eV

Our DFT code, spin-polarised r²SCAN, polymorph S9, seeded moments: opposed 1 (some lines and columns)
Crystal: 44 atoms, lattice volume = 1358.347 Å³
Starting moments: Σ|m| = 44 μB on 44 of 44 sites
SCF iter   1: F=-234054.668158 eV  dr2=4.92e2  M=-0.383 μB ∫|m|=8.885 μB
SCF iter   2: F=-234471.678926 eV  dr2=4.85e1  M=-0.057 μB ∫|m|=6.576 μB
SCF iter  14: F=-234509.060727 eV  dr2=5.91e-6  M=0.000 μB ∫|m|=0.110 μB
SCF iter  27: F=-234509.060904 eV  dr2=1.37e-10  M=0.000 μB ∫|m|=0.000 μB
SCF converged after 27 iterations
Magnetization: 0.0000 μB (256.0000 up, 256.0000 down)
Absolute magnetization: 0.0003 μB (∫|ρ↑−ρ↓|, with the PAW one-centre terms)
E sigma→0 (E₀):  -234509.060851 eV

Our DFT code, spin-polarised r²SCAN, polymorph S9, seeded moments: opposed 2 (some lines and columns)
Crystal: 44 atoms, lattice volume = 1358.347 Å³
Starting moments: Σ|m| = 44 μB on 44 of 44 sites
SCF iter   1: F=-234049.852333 eV  dr2=4.97e2  M=-0.858 μB ∫|m|=8.879 μB
SCF iter   2: F=-234459.999975 eV  dr2=6.08e1  M=-0.245 μB ∫|m|=6.404 μB
SCF iter  15: F=-234509.060810 eV  dr2=5.78e-5  M=0.000 μB ∫|m|=0.079 μB
SCF iter  29: F=-234509.060904 eV  dr2=3.03e-10  M=0.000 μB ∫|m|=0.000 μB
SCF converged after 29 iterations
Magnetization: 0.0000 μB (256.0000 up, 256.0000 down)
Absolute magnetization: 0.0004 μB (∫|ρ↑−ρ↓|, with the PAW one-centre terms)
E sigma→0 (E₀):  -234509.060851 eV
